# Phonons of S3035 in DFT: Rb3Er2Cl3O12

Calculated with VASP (r²SCAN+rVV10) and phonopy.

## The displacements

| Run | Atom | Displacement (Å) | Energy above the undisplaced cell (meV) | Restoring force over displacement (eV/Å²) | Electronic steps |
| --- | --- | --- | --- | --- | --- |
| 1 | O 1 | 0.0162 −0.0118 −0.0000 | 2.81 | 14.495 | 16 |
| 2 | O 1 | 0.0050 0.0194 0.0001 | 4.79 | 22.255 | 5 |
| 3 | O 1 | −0.0007 −0.0014 0.0199 | 2.94 | 15.420 | 15 |
| 4 | O 6 | 0.0162 −0.0118 −0.0000 | 2.50 | 11.884 | 16 |
| 5 | O 6 | 0.0050 0.0194 0.0001 | 2.00 | 10.401 | 21 |
| 6 | O 6 | −0.0007 −0.0014 0.0199 | 1.83 | 8.446 | 21 |
| 7 | O 11 | 0.0162 −0.0118 −0.0000 | 2.81 | 13.246 | 16 |
| 8 | O 11 | 0.0050 0.0194 0.0001 | 1.31 | 6.859 | 17 |
| 9 | O 11 | −0.0007 −0.0014 0.0199 | 1.63 | 7.343 | 40 |
| 10 | O 16 | 0.0162 −0.0118 −0.0000 | 3.92 | 19.230 | 40 |
| 11 | O 16 | 0.0050 0.0194 0.0001 | 1.99 | 9.775 | 16 |
| 12 | O 16 | −0.0007 −0.0014 0.0199 | 2.66 | 13.740 | 15 |
| 13 | O 21 | 0.0162 −0.0118 −0.0000 | 3.41 | 17.511 | 17 |
| 14 | O 21 | 0.0050 0.0194 0.0001 | 4.56 | 22.373 | 27 |
| 15 | O 21 | −0.0007 −0.0014 0.0199 | 2.72 | 13.116 | 16 |
| 16 | O 26 | 0.0162 −0.0118 −0.0000 | 1.35 | 6.596 | 28 |
| 17 | O 26 | 0.0050 0.0194 0.0001 | 7.05 | 35.414 | 28 |
| 18 | O 26 | −0.0007 −0.0014 0.0199 | 2.49 | 11.917 | 29 |
| 19 | O 31 | 0.0162 −0.0118 −0.0000 | 3.30 | 16.873 | 18 |
| 20 | O 31 | 0.0050 0.0194 0.0001 | 4.96 | 25.433 | 16 |
| 21 | O 31 | −0.0007 −0.0014 0.0199 | 3.81 | 17.321 | 17 |
| 22 | O 36 | 0.0162 −0.0118 −0.0000 | 0.92 | 3.910 | 16 |
| 23 | O 36 | 0.0050 0.0194 0.0001 | 3.37 | 17.244 | 22 |
| 24 | O 36 | −0.0007 −0.0014 0.0199 | 1.67 | 8.180 | 16 |
| 25 | O 41 | 0.0162 −0.0118 −0.0000 | 4.34 | 22.479 | 26 |
| 26 | O 41 | 0.0050 0.0194 0.0001 | 2.16 | 9.718 | 16 |
| 27 | O 41 | −0.0007 −0.0014 0.0199 | 2.22 | 11.940 | 15 |
| 28 | O 46 | 0.0162 −0.0118 −0.0000 | 1.76 | 8.780 | 23 |
| 29 | O 46 | 0.0050 0.0194 0.0001 | 1.53 | 7.620 | 30 |
| 30 | O 46 | −0.0007 −0.0014 0.0199 | 6.86 | 32.513 | 15 |
| 31 | O 51 | 0.0162 −0.0118 −0.0000 | 6.78 | 35.174 | 19 |
| 32 | O 51 | 0.0050 0.0194 0.0001 | 2.95 | 15.093 | 34 |
| 33 | O 51 | −0.0007 −0.0014 0.0199 | 1.86 | 8.779 | 20 |
| 34 | O 56 | 0.0162 −0.0118 −0.0000 | 2.66 | 11.848 | 30 |
| 35 | O 56 | 0.0050 0.0194 0.0001 | 4.49 | 23.575 | 40 |
| 36 | O 56 | −0.0007 −0.0014 0.0199 | 3.90 | 18.593 | 17 |
| 37 | Cl 61 | 0.0162 −0.0118 −0.0000 | 10.14 | 51.116 | 26 |
| 38 | Cl 61 | 0.0050 0.0194 0.0001 | 9.67 | 48.461 | 15 |
| 39 | Cl 61 | −0.0007 −0.0014 0.0199 | 9.66 | 48.398 | 16 |
| 40 | Cl 66 | 0.0162 −0.0118 −0.0000 | 8.86 | 43.151 | 17 |
| 41 | Cl 66 | 0.0050 0.0194 0.0001 | 10.37 | 51.784 | 15 |
| 42 | Cl 66 | −0.0007 −0.0014 0.0199 | 10.13 | 52.356 | 17 |
| 43 | Cl 71 | 0.0162 −0.0118 −0.0000 | 9.71 | 47.447 | 18 |
| 44 | Cl 71 | 0.0050 0.0194 0.0001 | 9.72 | 49.748 | 41 |
| 45 | Cl 71 | −0.0007 −0.0014 0.0199 | 9.56 | 48.443 | 17 |
| 46 | Rb 76 | 0.0162 −0.0118 −0.0000 | 0.49 | 2.160 | 36 |
| 47 | Rb 76 | 0.0050 0.0194 0.0001 | 0.56 | 2.916 | 29 |
| 48 | Rb 76 | −0.0007 −0.0014 0.0199 | 0.39 | 1.924 | 16 |
| 49 | Rb 81 | 0.0162 −0.0118 −0.0000 | 0.49 | 2.214 | 40 |
| 50 | Rb 81 | 0.0050 0.0194 0.0001 | 0.64 | 3.348 | 24 |
| 51 | Rb 81 | −0.0007 −0.0014 0.0199 | 0.42 | 2.070 | 28 |
| 52 | Rb 86 | 0.0162 −0.0118 −0.0000 | 0.52 | 2.764 | 16 |
| 53 | Rb 86 | 0.0050 0.0194 0.0001 | 0.72 | 3.187 | 17 |
| 54 | Rb 86 | −0.0007 −0.0014 0.0199 | 0.45 | 2.455 | 16 |
| 55 | Er 91 | 0.0162 −0.0118 −0.0000 | 3.23 | 16.026 | 40 |
| 56 | Er 91 | 0.0050 0.0194 0.0001 | 4.05 | 20.047 | 16 |
| 57 | Er 91 | −0.0007 −0.0014 0.0199 | 2.26 | 11.358 | 16 |
| 58 | Er 96 | 0.0162 −0.0118 −0.0000 | 3.15 | 17.262 | 15 |
| 59 | Er 96 | 0.0050 0.0194 0.0001 | 4.21 | 19.870 | 40 |
| 60 | Er 96 | −0.0007 −0.0014 0.0199 | 3.12 | 16.871 | 17 |
| 61 | O 1 | −0.0162 0.0118 0.0000 | 2.92 | 13.970 | 17 |
| 62 | O 1 | −0.0050 −0.0194 −0.0001 | 4.52 | 24.045 | 17 |
| 63 | O 1 | 0.0007 0.0014 −0.0199 | 3.38 | 16.123 | 15 |
| 64 | O 6 | −0.0162 0.0118 0.0000 | 2.42 | 12.476 | 26 |
| 65 | O 6 | −0.0050 −0.0194 −0.0001 | 2.23 | 10.693 | 16 |
| 66 | O 6 | 0.0007 0.0014 −0.0199 | 1.58 | 8.391 | 28 |
| 67 | O 11 | −0.0162 0.0118 0.0000 | 2.36 | 12.594 | 27 |
| 68 | O 11 | −0.0050 −0.0194 −0.0001 | 1.44 | 6.721 | 5 |
| 69 | O 11 | 0.0007 0.0014 −0.0199 | 1.36 | 7.497 | 40 |
| 70 | O 16 | −0.0162 0.0118 0.0000 | 3.59 | 18.164 | 52 |
| 71 | O 16 | −0.0050 −0.0194 −0.0001 | 1.97 | 9.826 | 16 |
| 72 | O 16 | 0.0007 0.0014 −0.0199 | 2.90 | 13.968 | 41 |
| 73 | O 21 | −0.0162 0.0118 0.0000 | 3.48 | 16.686 | 27 |
| 74 | O 21 | −0.0050 −0.0194 −0.0001 | 4.81 | 24.354 | 15 |
| 75 | O 21 | 0.0007 0.0014 −0.0199 | 2.60 | 13.382 | 27 |
| 76 | O 26 | −0.0162 0.0118 0.0000 | 1.30 | 6.493 | 17 |
| 77 | O 26 | −0.0050 −0.0194 −0.0001 | 6.45 | 31.946 | 16 |
| 78 | O 26 | 0.0007 0.0014 −0.0199 | 2.30 | 11.850 | 21 |
| 79 | O 31 | −0.0162 0.0118 0.0000 | 3.64 | 17.701 | 15 |
| 80 | O 31 | −0.0050 −0.0194 −0.0001 | 4.80 | 23.149 | 16 |
| 81 | O 31 | 0.0007 0.0014 −0.0199 | 3.36 | 18.344 | 16 |
| 82 | O 36 | −0.0162 0.0118 0.0000 | 0.70 | 3.966 | 27 |
| 83 | O 36 | −0.0050 −0.0194 −0.0001 | 3.62 | 17.689 | 15 |
| 84 | O 36 | 0.0007 0.0014 −0.0199 | 1.65 | 8.308 | 16 |
| 85 | O 41 | −0.0162 0.0118 0.0000 | 5.04 | 24.204 | 39 |
| 86 | O 41 | −0.0050 −0.0194 −0.0001 | 1.74 | 9.674 | 16 |
| 87 | O 41 | 0.0007 0.0014 −0.0199 | 2.56 | 11.878 | 17 |
| 88 | O 46 | −0.0162 0.0118 0.0000 | 1.81 | 8.860 | 5 |
| 89 | O 46 | −0.0050 −0.0194 −0.0001 | 1.56 | 7.641 | 16 |
| 90 | O 46 | 0.0007 0.0014 −0.0199 | 7.13 | 37.313 | 19 |
| 91 | O 51 | −0.0162 0.0118 0.0000 | 6.42 | 30.756 | 5 |
| 92 | O 51 | −0.0050 −0.0194 −0.0001 | 3.17 | 15.820 | 33 |
| 93 | O 51 | 0.0007 0.0014 −0.0199 | 1.65 | 8.678 | 16 |
| 94 | O 56 | −0.0162 0.0118 0.0000 | 2.14 | 12.066 | 18 |
| 95 | O 56 | −0.0050 −0.0194 −0.0001 | 4.60 | 21.660 | 40 |
| 96 | O 56 | 0.0007 0.0014 −0.0199 | 3.82 | 19.924 | 17 |
| 97 | Cl 61 | −0.0162 0.0118 0.0000 | 10.12 | 49.962 | 16 |
| 98 | Cl 61 | −0.0050 −0.0194 −0.0001 | 9.73 | 48.402 | 17 |
| 99 | Cl 61 | 0.0007 0.0014 −0.0199 | 9.31 | 46.262 | 40 |
| 100 | Cl 66 | −0.0162 0.0118 0.0000 | 9.41 | 48.256 | 28 |
| 101 | Cl 66 | −0.0050 −0.0194 −0.0001 | 10.93 | 54.753 | 35 |
| 102 | Cl 66 | 0.0007 0.0014 −0.0199 | 9.76 | 47.040 | 23 |
| 103 | Cl 71 | −0.0162 0.0118 0.0000 | 9.47 | 48.366 | 17 |
| 104 | Cl 71 | −0.0050 −0.0194 −0.0001 | 10.28 | 50.140 | 5 |
| 105 | Cl 71 | 0.0007 0.0014 −0.0199 | 9.41 | 46.171 | 16 |
| 106 | Rb 76 | −0.0162 0.0118 0.0000 | 0.40 | 2.154 | 16 |
| 107 | Rb 76 | −0.0050 −0.0194 −0.0001 | 0.61 | 2.792 | 16 |
| 108 | Rb 76 | 0.0007 0.0014 −0.0199 | 0.37 | 1.916 | 39 |
| 109 | Rb 81 | −0.0162 0.0118 0.0000 | 0.45 | 2.235 | 40 |
| 110 | Rb 81 | −0.0050 −0.0194 −0.0001 | 0.74 | 3.416 | 18 |
| 111 | Rb 81 | 0.0007 0.0014 −0.0199 | 0.40 | 2.108 | 19 |
| 112 | Rb 86 | −0.0162 0.0118 0.0000 | 0.61 | 2.771 | 16 |
| 113 | Rb 86 | −0.0050 −0.0194 −0.0001 | 0.58 | 3.187 | 16 |
| 114 | Rb 86 | 0.0007 0.0014 −0.0199 | 0.59 | 2.593 | 16 |
| 115 | Er 91 | −0.0162 0.0118 0.0000 | 3.10 | 15.274 | 40 |
| 116 | Er 91 | −0.0050 −0.0194 −0.0001 | 3.88 | 19.511 | 20 |
| 117 | Er 91 | 0.0007 0.0014 −0.0199 | 2.34 | 11.256 | 36 |
| 118 | Er 96 | −0.0162 0.0118 0.0000 | 3.96 | 18.272 | 15 |
| 119 | Er 96 | −0.0050 −0.0194 −0.0001 | 3.73 | 19.802 | 40 |
| 120 | Er 96 | 0.0007 0.0014 −0.0199 | 3.59 | 16.603 | 16 |

## The run that the report quotes

```
DAV:  11    -0.115667955774E+04   -0.72411E-04   -0.71088E-04  1744   0.583E-02    0.273E-01
DAV:  12    -0.115667958568E+04   -0.27939E-04   -0.35338E-04  1744   0.431E-02    0.982E-02
DAV:  13    -0.115667960057E+04   -0.14892E-04   -0.17481E-04  1656   0.287E-02    0.482E-02
DAV:  14    -0.115667960825E+04   -0.76825E-05   -0.77731E-05  1136   0.209E-02    0.335E-02
DAV:  15    -0.115667961153E+04   -0.32715E-05   -0.39338E-05  1040   0.183E-02    0.523E-02
DAV:  16    -0.115667961459E+04   -0.30606E-05   -0.19462E-05   944   0.132E-02    0.297E-02
DAV:  17    -0.115667961712E+04   -0.25306E-05   -0.93208E-06   824   0.130E-02
   1 F= -.11566796E+04 E0= -.11566796E+04  d E =-.629011E-24
```

```
  FREE ENERGIE OF THE ION-ELECTRON SYSTEM (eV)
  ---------------------------------------------------
  free  energy   TOTEN  =     -1156.67961712 eV

  energy  without entropy=    -1156.67961712  energy(sigma->0) =    -1156.67961712
 POSITION                                       TOTAL-FORCE (eV/Angst)
 -----------------------------------------------------------------------------------
      0.94467      2.21008      9.01327        -0.003082     -0.013552      0.004435
      4.89246      2.20412      9.01232        -0.003419     -0.013564      0.004588
      8.84025      2.19815      9.01138        -0.003630     -0.013445      0.005994
      4.47458      8.25369      9.03025        -0.003408     -0.013841      0.005638
      5.31034     -3.84546      8.99439        -0.003570     -0.013274      0.005942
      1.80085      0.10482      5.46025         0.002205      0.011948     -0.013355
      5.74864      0.09886      5.45931        -0.012641      0.008507     -0.007770
      9.69642      0.09290      5.45836        -0.003738     -0.000623     -0.010952
      5.33076      6.14844      5.47724        -0.005834      0.001040     -0.008969
      9.27855      6.14247      5.47629        -0.001800      0.005404     -0.007244
      3.36100      5.35473      3.56671        -0.009527     -0.011369     -0.005490
      7.30879      5.34877      3.56576        -0.009331      0.002214     -0.005751
      2.94313     11.40431      3.58464        -0.003580      0.005727     -0.002059
      3.77888     -0.69484      3.54878        -0.012398      0.020858     -0.004996
      7.72667     -0.70081      3.54784        -0.003982      0.002850      0.000247
      8.05078     -5.18314      7.40945        -0.006835      0.000769      0.000350
      3.68511      0.87240      7.42833        -0.008595      0.001025     -0.002492
      7.63290      0.86644      7.42738        -0.007514      0.000490      0.001924
      3.26724      6.92198      7.44626        -0.007276      0.000272      0.001577
      7.21502      6.91602      7.44531        -0.006950      0.000540      0.002240
      1.30832     -0.84095     12.20297         0.004879     -0.008181     -0.008787
      5.25610     -0.84692     12.20203         0.005663     -0.002667     -0.004044
      9.20389     -0.85288     12.20108         0.004837      0.002224     -0.001696
      4.83823      5.20266     12.21995         0.005484     -0.001980     -0.003293
      8.78601      5.19670     12.21901         0.003825     -0.002983     -0.003750
      1.74808      1.38448      1.08737         0.101791      0.185747      0.227415
      5.69587      1.37852      1.08643         0.001615      0.001048      0.001761
      9.64366      1.37256      1.08548        -0.002113     -0.000609     -0.001309
      5.27799      7.42810      1.10436        -0.001941     -0.001894     -0.001614
      9.22578      7.42214      1.10341        -0.004068     -0.001130     -0.000057
      1.26405     -0.15922      8.93662         0.007688      0.002742     -0.016974
      5.21183     -0.16518      8.93567         0.007324      0.003409     -0.017179
      9.15962     -0.17115      8.93473         0.007475      0.002500     -0.016042
      4.79396      5.88439      8.95360         0.007395      0.001713     -0.015561
      8.74174      5.87843      8.95266         0.007315      0.001970     -0.015676
      8.85691     -3.06200      5.38055         0.003598      0.000442     -0.009038
      4.49125      2.99354      5.39942        -0.017750     -0.005714     -0.011207
      8.43904      2.98757      5.39848        -0.005599      0.001284      0.001328
      4.07337      9.04311      5.41735        -0.004191      0.002513      0.000583
      4.90913     -3.05604      5.38149        -0.003978      0.004504      0.000503
      2.46422      4.07777     10.81508         0.010034     -0.010305      0.006494
      6.41201      4.07181     10.81413         0.007110     -0.011774      0.007916
     10.35979      4.06584     10.81319         0.005070     -0.012494      0.008206
      2.88210     -1.97181     10.79715         0.008477     -0.013058      0.006989
      6.82989     -1.97777     10.79620         0.006048     -0.011789      0.007806
      2.42882      2.17135      3.26045        -0.061177     -0.173488      0.647430
      6.37661      2.16538      3.25951        -0.001144     -0.001146     -0.001720
     10.32440      2.15942      3.25856         0.001620     -0.000897     -0.005033
      5.95873      8.21496      3.27744         0.001392     -0.000410     -0.004241
      6.79449     -3.88419      3.24158         0.002028     -0.001477     -0.000844
      1.34650      3.64370      1.78150        -0.010407     -0.020960      0.123873
      5.29429      3.63774      1.78055         0.008449     -0.003624      0.001404
      9.24208      3.63178      1.77961         0.004886     -0.003840     -0.001708
      4.87641      9.68732      1.79848         0.006576     -0.005124     -0.000904
      5.71217     -2.41184      1.76262         0.002569     -0.001947     -0.000066
      1.10438      2.83115     12.34646        -0.009787      0.020707     -0.015768
      5.05216      2.82518     12.34552        -0.007066      0.013184     -0.008016
      8.99995      2.81922     12.34457        -0.008862      0.011006     -0.006822
      4.63428      8.87476     12.36345        -0.007874      0.008685     -0.006230
      5.47004     -3.22439     12.32759        -0.008448      0.011880     -0.007423
      1.09579      3.98111     11.37521         0.001056     -0.009917      0.005961
      5.04358      3.97515     11.37426         0.002563     -0.000974      0.002540
      8.99137      3.96919     11.37332         0.005105      0.001758      0.001166
      1.51367     -2.06846     11.35728         0.001386      0.007399      0.004884
      5.46146     -2.07443     11.35633         0.003556      0.000935      0.002258
      2.34530      2.51505      1.82610        -0.009851     -0.015364     -1.042184
      6.29376      2.51050      1.80521        -0.003209      0.004023     -0.003703
     10.24155      2.50454      1.80427        -0.002213      0.004816      0.003007
      5.87588      8.56008      1.82314        -0.002696      0.006628      0.003266
      6.71164     -3.53908      1.78728         0.003475      0.003841     -0.003547
      1.08856      1.04713      8.07713        -0.000305      0.013634      0.011114
      5.03634      1.04117      8.07618         0.002982      0.012945      0.011401
      8.98413      1.03520      8.07524         0.000244      0.013847      0.008124
      4.61846      7.09074      8.09411         0.000340      0.014715      0.007938
      8.56625      7.08478      8.09316        -0.000156      0.013683      0.007625
      2.80493      3.98617      7.51132        -0.001825      0.003063      0.004069
      6.75272      3.98020      7.51038        -0.000057      0.002462      0.002031
     10.70050      3.97424      7.50943        -0.000972      0.001933      0.001529
      3.22281     -2.06341      7.49340        -0.001159      0.001270      0.002004
      7.17059     -2.06937      7.49245        -0.001342      0.001857      0.002124
      3.13438      1.02409     11.04078        -0.002656      0.001979      0.006939
      7.08217      1.01812     11.03984        -0.000101      0.001560      0.002284
      2.71650      7.07366     11.05871        -0.000099      0.001657      0.002206
      6.66429      7.06770     11.05777        -0.000153      0.002425      0.001971
      7.50005     -5.03145     11.02191         0.001906      0.002384      0.004980
      3.41537      5.42217      0.61662        -0.005567     -0.016216      0.003142
      7.36316      5.41621      0.61567         0.000467     -0.003742      0.002873
      2.99750     11.47175      0.63455         0.006395      0.003466      0.003823
      3.83325     -0.62741      0.59869        -0.006669      0.003505      0.000124
      7.78104     -0.63337      0.59774         0.002938     -0.007999      0.003403
      8.16426     -5.04997      5.01426        -0.018812     -0.006927      0.011572
      3.79859      1.00557      5.03314         0.023899     -0.024836      0.046057
      7.74638      0.99960      5.03219         0.001867      0.003230      0.003145
      3.38072      7.05514      5.05107         0.000706      0.007196      0.005806
      7.32850      7.04918      5.05012         0.000895      0.002642      0.003201
      1.28559      4.49390      4.13717        -0.021033      0.038525      0.020985
      5.23337      4.48794      4.13622         0.025702      0.000521      0.006768
      9.18116      4.48197      4.13528         0.010383     -0.012801      0.007169
      1.70347     -1.55568      4.11924         0.004877     -0.022101      0.005313
      5.65125     -1.56164      4.11829         0.014293     -0.017060      0.006066
 -----------------------------------------------------------------------------------
    total drift:                                0.001739      0.009009     -0.047742
```

## Frequencies at the wave vectors that the supercell holds, in THz

These are from before the later check of the soft modes' tests.

(−0.400, 0.200, 0.000): 0.57 1.18 1.37 1.53 1.87 1.97 2.14 2.24 2.36 2.45 2.57 2.66 2.80 2.84 2.93 3.11 3.22 3.37 3.56 3.60 3.84 4.05 4.19 4.44 4.63 4.74 4.89 5.07 5.13 5.54 5.65 6.92 7.08 8.10 8.74 9.06 10.16 10.44 12.92 13.75 13.97 14.44 14.45 14.90 14.96 15.13 16.37 18.33 18.41 18.61 18.84 27.06 27.31 27.41 27.57 27.90 28.04 28.80 30.30 31.19

(0.200, 0.400, 0.000): 0.85 1.23 1.33 1.58 1.62 1.80 1.92 2.08 2.22 2.28 2.42 2.60 2.70 2.88 2.93 3.07 3.18 3.28 3.64 3.73 3.89 3.97 4.18 4.24 4.47 4.57 4.74 4.88 5.01 5.13 5.53 5.71 6.07 7.65 8.77 9.60 10.78 11.18 12.99 13.68 13.81 14.31 14.37 14.79 14.90 15.13 16.32 18.26 18.31 18.53 18.97 26.95 27.20 27.46 27.89 28.15 28.55 29.09 30.06 31.66

Further known sources of error: the electrons' incomplete convergence; the form of the fit or interpolation.
